# Local structure and the atoms' vibrations: Hf8GaMo4, polymorph F2

Hf8GaMo4 is treated as an alloy, with no charges.

Local structure and the atoms' vibrations of polymorph F2: near contacts, from the learned potential's harmonic phonons
Polymorph F2's values are those of ordering F2-1 (C2/m, 26 atoms) alone. It stands for 100% of the weight at 300 K, which is its own and that of any other orderings that weren't calculated and are assigned to it. It is periodic, so disorder among the sites isn't included.
| Pair | Contacts in the primitive cell | Mean length (Å) | Static variance (Å²) | Thermal σ² at 20 K (Å²) | At 300 K | Range of lengths (Å) | Range of σ² at 300 K |
| --- | --- | --- | --- | --- | --- | --- | --- |
| Ga–Ga | 3 | 3.399 | 0.0075 | 0.0036 | 0.0138 | 3.338 to 3.522 | 0.0125 to 0.0145 |
| Ga–Mo from 3.15 Å | 2 | 3.148 | 0.0000 | 0.0033 | 0.0129 | 3.148 to 3.148 | 0.0129 to 0.0129 |
| Ga–Mo from 3.56 Å | 2 | 3.559 | 0.0000 | 0.0034 | 0.0138 | 3.559 to 3.559 | 0.0138 to 0.0138 |
| Hf–Ga from 2.90 Å | 16 | 2.914 | 0.0003 | 0.0022 | 0.0069 | 2.897 to 2.940 | 0.0067 to 0.0074 |
| Hf–Ga from 3.53 Å | 2 | 3.529 | 0.0000 | 0.0031 | 0.0143 | 3.529 to 3.529 | 0.0143 to 0.0143 |
| Mo–Mo | 6 | 2.660 | 0.0003 | 0.0022 | 0.0067 | 2.635 to 2.672 | 0.0061 to 0.0071 |
| Hf–Mo from 2.80 Å | 52 | 2.885 | 0.0025 | 0.0018 | 0.0060 | 2.799 to 2.983 | 0.0053 to 0.0070 |
| Hf–Mo from 3.30 Å | 12 | 3.307 | 0.0001 | 0.0020 | 0.0071 | 3.296 to 3.323 | 0.0068 to 0.0074 |
| Hf–Mo from 3.60 Å | 10 | 3.721 | 0.0037 | 0.0022 | 0.0087 | 3.602 to 3.772 | 0.0084 to 0.0089 |
| Hf–Hf | 66 | 3.201 | 0.0202 | 0.0016 | 0.0066 | 3.009 to 3.612 | 0.0050 to 0.0115 |

The atoms' vibrations in F2, where β is the reduced partition function ratio for a nominal isotope one unit heavier than the element's mean mass
| Element | Kinetic energy at 300 K (meV) | Mean force constant (N/m) | 1000 ln β per mass unit at 300 K | At 600 K |
| --- | --- | --- | --- | --- |
| Ga | 40.56 | 100 | 0.98 | 0.25 |
| Mo | 40.71 | 148 | 0.77 | 0.19 |
| Hf | 39.79 | 144 | 0.22 | 0.05 |

Limits and warnings
The motion is harmonic, so the peaks are symmetric. These values have no error bar of their own. In a shaken cell the potential's harmonic forces are 1.02 times r²SCAN+rVV10's, and σ² goes as the inverse square root of that ratio when cold and as its inverse when hot.
A shell ends at the widest gap in its distances that begins within 1.35 times the shortest. For loose contacts a small change of structure can move that end far, so their counts and means can't be compared between polymorphs. The Ga–Ga contacts stop at 3.522 Å, and the next is at 4.852 Å.

Wall time and hardware
The phonons, the pair distributions and the neutron spectra together, in the learned potential, for F2 (26 atoms in the cell): 29 s on one H100 and 20 CPU cores, both shared with up to five other calculations.
